# Searches of neighbouring compositions: Si3Ge3C10Se2S2N20F20

DFT here is VASP in r²SCAN+rVV10. “The potential” is a learned interatomic potential.

The lowest states of the two searches for SiGeC4SeSN8F8, in the potential:
group  atoms  Å³/atom  meV/atom
P1        48    18.68       0.0
P1        48    19.34       0.7
P1        48    18.94       0.7
P1        48    19.05       0.9
P1        48    18.81       1.2
P1        48    19.27       1.3
P1        48    15.82      20.0
P1        48    16.00      20.7
P1        48    15.96      20.7
P1        48    16.02      20.8
P1        48    16.02      20.8
P1        48    16.21      21.3

The lowest of them:
P1; a 7.478, b 8.686, c 14.429, α 101.1, β 92.3, γ 101.8
Si 0.607 0.580 0.040
Si 0.459 0.080 0.043
Ge 0.994 0.183 0.925
Ge 0.917 0.763 0.836
C 0.878 0.813 0.489
C 0.725 0.421 0.530
C 0.568 0.318 0.529
C 0.221 0.787 0.503
C 0.736 0.737 0.530
C 0.398 0.771 0.509
C 0.556 0.759 0.517
C 0.062 0.798 0.498
Se 0.894 0.354 0.442
Se 0.776 0.386 0.302
S 0.387 0.193 0.527
S 0.777 0.609 0.607
N 0.513 0.884 0.297
N 0.216 0.694 0.128
N 0.305 0.429 0.337
N 0.997 0.029 0.242
N 0.357 0.925 0.776
N 0.249 0.540 0.731
N 0.640 0.401 0.777
N 0.978 0.144 0.628
N 0.513 0.310 0.775
N 0.845 0.155 0.654
N 0.484 0.922 0.741
N 0.218 0.508 0.654
N 0.282 0.470 0.271
N 0.108 0.025 0.293
N 0.567 0.007 0.288
N 0.068 0.683 0.128
F 0.423 0.195 0.977
F 0.430 0.545 0.973
F 0.764 0.527 0.982
F 0.920 0.941 0.790
F 0.574 0.478 0.118
F 0.769 0.163 0.897
F 0.847 0.914 0.435
F 0.349 0.108 0.132
F 0.666 0.117 0.076
F 0.871 0.592 0.304
F 0.123 0.244 0.841
F 0.662 0.760 0.089
F 0.711 0.774 0.888
F 0.050 0.331 0.022
F 0.395 0.904 0.989
F 0.045 0.023 0.963
Si has 4 F at 1.55–1.56 Å; Ge has 2 or 4 F at 1.67–1.79 Å; C has 0 or 1 F at 1.33 Å; Se has 0 or 1 F at 1.78 Å; C–C contacts of 1.22–1.41 Å; C–S contacts of 1.54–1.77 Å; C–Se contacts of 1.92 Å; N–N contacts of 1.10 Å; Se–C contacts of 1.92 Å; Se–Se contacts of 2.26 Å.

The lowest states of the two searches for SiGe2C5SeSN10F10, in the potential:
group  atoms  Å³/atom  meV/atom
P1        60    18.73       0.0
P1        60    18.68       0.1
P1        60    18.79       3.3
P1        60    19.29       3.8
P1        60    17.48       4.5
P1        60    17.55       4.9
P1        60    16.40      96.0
P1        30    16.03      98.3
P1        30    16.37     102.3
P1        30    16.25     102.7
P1        30    16.22     102.7
P1        60    18.70     107.8

The lowest of them:
P1; a 10.303, b 10.400, c 11.335, α 67.8, β 89.7, γ 87.5
Si 0.635 0.784 0.610
Si 0.196 0.895 0.943
Ge 0.534 0.060 0.684
Ge 0.726 0.420 0.821
Ge 0.964 0.181 0.030
Ge 0.219 0.438 0.265
C 0.939 0.014 0.677
C 0.360 0.737 0.334
C 0.348 0.611 0.361
C 0.375 0.365 0.490
C 0.326 0.475 0.383
C 0.366 0.870 0.309
C 0.936 0.884 0.740
C 0.919 0.753 0.793
C 0.859 0.495 0.893
C 0.894 0.625 0.844
Se 0.921 0.384 0.063
Se 0.332 0.186 0.534
S 0.367 0.025 0.279
S 0.943 0.174 0.600
N 0.986 0.077 0.329
N 0.108 0.461 0.600
N 0.245 0.862 0.601
N 0.925 0.745 0.289
N 0.018 0.505 0.626
N 0.668 0.519 0.380
N 0.025 0.701 0.308
N 0.010 0.976 0.406
N 0.769 0.481 0.409
N 0.230 0.753 0.616
N 0.659 0.913 0.001
N 0.648 0.207 0.358
N 0.590 0.561 0.058
N 0.295 0.503 0.911
N 0.663 0.175 0.277
N 0.433 0.199 0.871
N 0.211 0.466 0.875
N 0.620 0.884 0.098
N 0.413 0.191 0.969
N 0.496 0.559 0.106
F 0.074 0.373 0.323
F 0.212 0.786 0.880
F 0.119 0.118 0.079
F 0.570 0.481 0.819
F 0.962 0.211 0.872
F 0.737 0.876 0.513
F 0.431 0.945 0.793
F 0.723 0.638 0.645
F 0.065 0.872 0.015
F 0.747 0.375 0.693
F 0.713 0.257 0.939
F 0.518 0.733 0.553
F 0.537 0.945 0.576
F 0.182 0.586 0.137
F 0.453 0.398 0.565
F 0.191 0.045 0.841
F 0.874 0.042 0.106
F 0.308 0.876 0.040
F 0.637 0.777 0.752
F 0.285 0.324 0.204
Si has 4 or 5 F at 1.55–1.83 Å; Ge has 2 or 3 F at 1.69–2.00 Å; C has 0 or 1 F at 1.32 Å; C–C contacts of 1.24–1.40 Å; C–S contacts of 1.52–1.56 Å; C–Se contacts of 1.81–1.94 Å; N–N contacts of 1.10 Å; Se–C contacts of 1.81–1.94 Å.

The lowest states of the two searches for Si2GeC5SeSN10F10, in the potential:
group  atoms  Å³/atom  meV/atom
P1        60    18.15       0.0
P1        60    18.67      14.3
P1        60    17.91      15.2
P1        60    18.09      16.5
P1        60    17.83      20.4
P1        60    18.17      22.4
P1        60    18.22      22.4
P1        60    19.57      23.8
P1        60    19.01      28.2
P1        60    19.67      31.6
P1        60    19.73      32.0
P1        60    19.66      32.0

The lowest of them:
P1; a 6.659, b 8.274, c 20.216, α 85.2, β 82.7, γ 81.2
Si 0.480 0.192 0.414
Si 0.114 0.048 0.969
Si 0.598 0.245 0.560
Si 0.176 0.701 0.293
Ge 0.170 0.707 0.072
Ge 0.957 0.154 0.768
C 0.029 0.858 0.010
C 0.670 0.176 0.475
C 0.058 0.148 0.484
C 0.870 0.793 0.995
C 0.534 0.963 0.975
C 0.455 0.913 0.873
C 0.380 0.992 0.931
C 0.215 0.145 0.435
C 0.708 0.860 0.954
C 0.871 0.147 0.453
Se 0.033 0.126 0.366
Se 0.407 0.946 0.781
S 0.089 0.899 0.785
S 0.688 0.795 0.877
N 0.799 0.012 0.161
N 0.374 0.879 0.579
N 0.805 0.032 0.214
N 0.341 0.795 0.622
N 0.087 0.575 0.486
N 0.158 0.542 0.896
N 0.652 0.357 0.089
N 0.619 0.630 0.452
N 0.602 0.764 0.443
N 0.676 0.333 0.036
N 0.259 0.425 0.902
N 0.077 0.705 0.496
N 0.674 0.546 0.244
N 0.380 0.513 0.742
N 0.305 0.193 0.214
N 0.856 0.603 0.704
N 0.428 0.414 0.708
N 0.776 0.429 0.239
N 0.865 0.664 0.653
N 0.235 0.215 0.167
F 0.057 0.156 0.549
F 0.841 0.642 0.022
F 0.509 0.030 0.033
F 0.945 0.725 0.320
F 0.232 0.529 0.265
F 0.705 0.183 0.799
F 0.450 0.376 0.385
F 0.964 0.119 0.916
F 0.964 0.215 0.686
F 0.305 0.714 0.351
F 0.069 0.296 0.800
F 0.219 0.837 0.237
F 0.582 0.087 0.354
F 0.104 0.178 0.021
F 0.383 0.768 0.094
F 0.629 0.105 0.617
F 0.258 0.523 0.040
F 0.365 0.317 0.566
F 0.715 0.386 0.574
F 0.026 0.667 0.145
Si has 2 to 4 F at 1.55–1.58 Å; Ge has 3 F at 1.69–1.70 Å; C has 0 or 1 F at 1.32–1.35 Å; C–C contacts of 1.34–1.47 Å; C–S contacts of 1.71 Å; C–Se contacts of 1.90–2.00 Å; N–N contacts of 1.10 Å; Se–S contacts of 2.20 Å; Se–C contacts of 1.90–2.00 Å.

The lowest states of the two searches for SiGeC3SeSN7F7, in the potential:
group  atoms  Å³/atom  meV/atom
P1        42    18.16       0.0
P1        42    18.17       0.1
P1        42    18.09       0.2
P1        42    18.12       0.4
P1        21    19.37       2.0
P1        42    18.07       2.3
P1        21    18.08       2.3
P1        21    18.61       2.4
P1        42    18.11       3.3
P1        21    18.85       4.3
P1        21    18.88       4.4
P1        21    18.88       4.4

The lowest of them:
P1; a 7.285, b 7.931, c 14.021, α 85.2, β 89.8, γ 70.9
Si 0.897 0.633 0.810
Si 0.396 0.131 0.310
Ge 0.262 0.994 0.809
Ge 0.760 0.492 0.309
C 0.796 0.157 0.850
C 0.531 0.329 0.933
C 0.116 0.236 0.644
C 0.294 0.655 0.350
C 0.030 0.828 0.433
C 0.616 0.734 0.144
Se 0.896 0.966 0.510
Se 0.397 0.466 0.010
S 0.987 0.399 0.576
S 0.487 0.898 0.076
N 0.519 0.780 0.587
N 0.222 0.107 0.690
N 0.952 0.090 0.824
N 0.555 0.289 0.630
N 0.468 0.403 0.581
N 0.019 0.281 0.087
N 0.617 0.227 0.874
N 0.939 0.340 0.019
N 0.721 0.605 0.190
N 0.451 0.589 0.324
N 0.054 0.789 0.131
N 0.967 0.903 0.083
N 0.438 0.838 0.520
N 0.116 0.725 0.375
F 0.231 0.789 0.824
F 0.881 0.719 0.907
F 0.512 0.912 0.806
F 0.880 0.774 0.724
F 0.098 0.482 0.809
F 0.254 0.110 0.906
F 0.739 0.542 0.802
F 0.729 0.288 0.324
F 0.379 0.217 0.407
F 0.011 0.410 0.307
F 0.379 0.273 0.224
F 0.597 0.981 0.308
F 0.752 0.609 0.406
F 0.237 0.040 0.302
Si has 4 F at 1.55–1.56 Å; Ge has 5 N/F at 1.70–2.15 Å; C has 1 or 2 N at 1.16–1.29 Å; C–Se contacts of 1.67 Å; C–S contacts of 1.57 Å; N–N contacts of 1.10 Å; Se–C contacts of 1.67 Å.

The lowest states of the two searches for SiGeC5SeSN9F9, in the potential:
group  atoms  Å³/atom  meV/atom
P1        54    18.66       0.0
P1        54    18.35       0.3
P1        54    18.66       0.3
P1        54    18.76       0.4
P1        54    18.39       0.4
P1        54    18.77       0.6
P1        27    14.94      66.4
P1        27    14.59      79.1
P1        54    13.53      93.1
P1        27    14.39     101.2
P1        27    14.86     102.6
P1        54    15.23     109.4

The lowest of them:
P1; a 8.852, b 9.367, c 13.169, α 101.7, β 107.8, γ 93.8
Si 0.066 0.864 0.930
Si 0.806 0.832 0.562
Ge 0.691 0.534 0.257
Ge 0.805 0.457 0.741
C 0.205 0.287 0.664
C 0.024 0.385 0.503
C 0.616 0.257 0.845
C 0.779 0.436 0.371
C 0.327 0.170 0.814
C 0.105 0.337 0.577
C 0.445 0.244 0.789
C 0.938 0.444 0.416
C 0.369 0.309 0.701
C 0.100 0.749 0.132
Se 0.731 0.459 0.893
Se 0.713 0.110 0.885
S 0.173 0.703 0.239
S 0.135 0.182 0.739
N 0.199 0.858 0.502
N 0.844 0.060 0.302
N 0.966 0.030 0.324
N 0.507 0.206 0.172
N 0.446 0.093 0.137
N 0.374 0.466 0.430
N 0.388 0.572 0.489
N 0.134 0.305 0.165
N 0.022 0.280 0.181
N 0.612 0.774 0.065
N 0.678 0.860 0.043
N 0.229 0.468 0.990
N 0.346 0.477 0.977
N 0.362 0.664 0.762
N 0.343 0.777 0.754
N 0.527 0.038 0.445
N 0.445 0.103 0.399
N 0.276 0.955 0.562
F 0.453 0.380 0.654
F 0.080 0.999 0.024
F 0.717 0.565 0.656
F 0.742 0.892 0.658
F 0.027 0.521 0.374
F 0.351 0.103 0.895
F 0.668 0.729 0.466
F 0.003 0.519 0.773
F 0.707 0.456 0.133
F 0.867 0.962 0.523
F 0.495 0.548 0.235
F 0.947 0.743 0.599
F 0.907 0.758 0.901
F 0.680 0.363 0.407
F 0.052 0.923 0.825
F 0.788 0.708 0.287
F 0.779 0.286 0.658
F 0.217 0.785 0.953
Si has 4 F at 1.55–1.56 Å; Ge has 3 F at 1.69–1.71 Å; C has 0 or 1 F at 1.32–1.35 Å; C–S contacts of 1.53–1.74 Å; C–C contacts of 1.21–1.46 Å; C–Se contacts of 1.76–1.97 Å; N–N contacts of 1.10 Å; Se–C contacts of 1.76–1.97 Å.

The lowest states of the two searches for SiGe2C4SeSN9F9, in the potential:
group  atoms  Å³/atom  meV/atom
P1        54    19.16       0.0
P1        54    19.24       0.8
P1        54    19.01       4.8
P1        54    19.04      12.9
P1        54    18.42      13.6
P1        54    18.48      13.7
P1        54    19.78      14.3
P1        54    19.51      14.3
P1        54    19.27      14.6
P1        54    19.76      15.0
P1        54    18.85      15.5
P1        54    18.84      19.3

The lowest of them:
P1; a 5.953, b 12.457, c 14.709, α 72.4, β 89.1, γ 84.3
Si 0.633 0.939 0.129
Si 0.999 0.128 0.872
Ge 0.011 0.630 0.328
Ge 0.546 0.232 0.471
Ge 0.644 0.464 0.578
Ge 0.228 0.353 0.623
C 0.222 0.794 0.549
C 0.411 0.829 0.494
C 0.988 0.649 0.452
C 0.147 0.598 0.523
C 0.406 0.945 0.449
C 0.607 0.758 0.483
C 0.792 0.716 0.468
C 0.295 0.497 0.527
Se 0.995 0.900 0.558
Se 0.175 0.048 0.464
S 0.173 0.656 0.619
S 0.559 0.262 0.634
N 0.337 0.217 0.151
N 0.856 0.615 0.069
N 0.782 0.286 0.020
N 0.731 0.377 0.998
N 0.651 0.695 0.734
N 0.691 0.620 0.796
N 0.130 0.794 0.812
N 0.205 0.798 0.878
N 0.622 0.972 0.754
N 0.514 0.962 0.698
N 0.795 0.658 0.996
N 0.877 0.323 0.224
N 0.208 0.513 0.860
N 0.335 0.162 0.225
N 0.826 0.244 0.272
N 0.231 0.435 0.920
N 0.369 0.513 0.130
N 0.381 0.451 0.202
F 0.528 0.051 0.055
F 0.575 0.987 0.396
F 0.481 0.916 0.218
F 0.961 0.010 0.944
F 0.873 0.959 0.156
F 0.099 0.107 0.780
F 0.272 0.473 0.440
F 0.095 0.361 0.725
F 0.525 0.472 0.690
F 0.169 0.185 0.917
F 0.265 0.661 0.278
F 0.770 0.201 0.850
F 0.945 0.513 0.304
F 0.049 0.282 0.577
F 0.637 0.844 0.082
F 0.732 0.337 0.429
F 0.823 0.734 0.259
F 0.765 0.114 0.515
Si has 4 F at 1.55–1.56 Å; Ge has 1 to 3 F at 1.68–1.83 Å; C has 0 or 1 F at 1.31–1.41 Å; C–Se contacts of 1.83–1.84 Å; C–C contacts of 1.22–1.45 Å; C–S contacts of 1.76–1.79 Å; N–N contacts of 1.10 Å; Se–C contacts of 1.83–1.84 Å; Se–Se contacts of 2.29 Å.
